# Inelastic neutron scattering: PtPb3Cl10, polymorph S13

The nominal charges in PtPb3Cl10 are Pt +4, Pb +2 and Cl -1.

Inelastic neutron scattering of polymorph S13: peaks of a powder's coherent one-phonon spectrum at 20 K, from the learned potential's phonons, averaged over Q from 2 to 10 1/Å
A peak is a bin, 0.58 meV wide, that stands over three combined standard errors above the dip between it and any higher one. The search starts after the first bin that lies wholly above 0.1 THz, and at most the ten highest are listed. The spectrum is highest at 0.9 meV, with S = 1.1384 ±0.1042, but that bin doesn't pass this test, so the table omits it.
| Energy (meV) | THz | S (fm² per meV and atom) | Standard error of S over ten batches of directions |
| --- | --- | --- | --- |
| 6.1 | 1.47 | 0.5471 | ±0.0082 |
| 9.6 | 2.31 | 0.4071 | ±0.0130 |
| 11.9 | 2.87 | 0.4574 | ±0.0110 |
| 16.5 | 3.99 | 0.2726 | ±0.0056 |
| 18.8 | 4.55 | 0.3630 | ±0.0050 |
| 20.6 | 4.97 | 0.3314 | ±0.0091 |
| 21.7 | 5.25 | 0.2949 | ±0.0085 |
| 22.9 | 5.53 | 0.4204 | ±0.0052 |
| 25.2 | 6.09 | 0.2554 | ±0.0042 |
| 44.3 | 10.71 | 0.1557 | ±0.0031 |

Limits and warnings
The bars cover the sampling alone. Incoherent scattering, absorption, scattering by several phonons and the modes' widths are left out, as is which Q and E an instrument can reach.
With the force constants interpolated between the supercell's own wave vectors, S13 has imaginary modes down to 0.28i THz, which are left out of any sum that meets them. At q = (1/8, −3/8, 1/4) in the conventional cell's reciprocal axes, interpolation gives 0.28i THz, and a supercell that holds that wave vector gives 0.46 THz. So that mode is an artefact of the interpolation.
In S13 43% of the rms force at 600 K isn't harmonic, so its values at that temperature and above are rough.
For Pb in S13 52% of the rms force isn't harmonic at 300 K, so that element's motion is rough from there.
No separate long-range electric term is added to the phonons, so the splitting of longitudinal from transverse optical modes is missing at Γ and rough near it.

Wall time and hardware
The phonons, the pair distributions and the neutron spectra together, in the learned potential, for S13 (28 atoms in the cell): 11 s on one H100 and 20 CPU cores, both shared with up to five other calculations.
